# A search for the first decomposition for F1-1: MgHg2B12O21

Its self-consistent runs, the preliminary ones and those for corrections included. Energies and band edges depend on the cutoff and k-points, and different programs and functionals share no zero
| Program | Functional | Cutoff (eV) | Cell | Å³/atom | k-points | Energy (eV) | Pressure (GPa) | Largest force (eV/Å) |
| --- | --- | --- | --- | --- | --- | --- | --- | --- |
| VASP | r2scan+rvv10 (spin) | 500 | B8Hg2O14 | 8.171 | 12 | −290.07575 |  | 0.1028 |
| VASP | r2scan+rvv10 | 600 | B8Hg2O14 | 8.094 | 8 | −290.09501 | −0.093 | 0.0245 |
| VASP | r2scan+rvv10 | 600 | B8Hg2O14 | 8.094 | 27 | −290.09735 | −0.031 | 0.0265 |
| VASP | r2scan+rvv10 (spin) | 500 | Mg2B8O14 | 7.542 | 12 | −212.39083 |  | 0.0998 |
| VASP | r2scan+rvv10 | 600 | Mg2B8O14 | 7.494 | 8 | −212.39525 | 0.073 | 0.0077 |
| VASP | r2scan+rvv10 | 600 | Mg2B8O14 | 7.494 | 27 | −212.39613 | 0.001 | 0.0077 |
| VASP | r2scan+rvv10 (spin) | 500 | O8 | 12.975 | 12 | −45.84282 |  | 0.6843 |
| VASP | r2scan+rvv10 (spin) | 600 | O8 | 16.454 | 12 | −46.56325 | 0.070 | 0.0352 |
| VASP | r2scan+rvv10 (spin) | 600 | O8 | 16.393 | 9 | −46.56359 | 0.007 | 0.0042 |
| VASP | r2scan+rvv10 | 500 | O8 | 16.393 | 9 | −40.87265 |  | 0.2181 |
| VASP | r2scan+rvv10 (spin) | 500 | O8 | 16.393 | 9 | −46.54343 |  | 0.1065 |
| VASP | r2scan+rvv10 (spin) | 500 | O8 | 16.393 | 9 | −46.54144 |  | 0.0978 |
| VASP | r2scan+rvv10 (spin) | 500 | O16 | 16.393 | 9 | −93.06973 |  | 0.0946 |
| VASP | r2scan+rvv10 (spin) | 500 | O16 | 16.393 | 10 | −93.08538 |  | 0.0902 |
| VASP | r2scan+rvv10 (spin) | 600 | O8 | 16.393 | 26 | −46.56325 | −0.108 | 0.0045 |
| VASP | r2scan+rvv10 (spin) | 500 | O8 | 12.975 | 24 | −45.84319 |  | 0.6848 |
| VASP | r2scan+rvv10 (spin) | 500 | O8 | 12.975 | 24 | −46.15198 |  | 0.6853 |
| VASP | r2scan+rvv10 (spin) | 500 | O16 | 12.975 | 22 | −92.15458 |  | 0.7489 |
| VASP | r2scan+rvv10 (spin) | 500 | Hg4O4 | 16.745 | 16 | −221.33204 |  | 0.0650 |
| VASP | r2scan+rvv10 | 600 | Hg4O4 | 16.084 | 10 | −221.40338 | 0.040 | 0.0021 |
| VASP | r2scan+rvv10 | 600 | Hg4O4 | 16.084 | 36 | −221.39152 | 0.082 | 0.0040 |
| VASP | r2scan+rvv10 (spin) | 500 | Hg3O3 | 16.544 | 12 | −165.99187 |  | 0.0548 |
| VASP | r2scan+rvv10 | 600 | Hg3O3 | 16.133 | 7 | −166.00836 | 0.012 | 0.0061 |
| VASP | r2scan+rvv10 | 600 | Hg3O3 | 16.133 | 31 | −166.02279 | −0.006 | 0.0109 |
| VASP | r2scan+rvv10 (spin) | 500 | Hg3O3 | 16.535 | 12 | −165.99115 |  | 0.0640 |
| VASP | r2scan+rvv10 | 600 | Hg3O3 | 16.147 | 7 | −166.00841 | −0.022 | 0.0060 |
| VASP | r2scan+rvv10 | 600 | Hg3O3 | 16.147 | 31 | −166.02273 | −0.070 | 0.0149 |
| VASP | r2scan+rvv10 (spin) | 500 | B6O9 | 9.215 | 12 | −134.32141 |  | 0.0608 |
| VASP | r2scan+rvv10 | 600 | B6O9 | 8.861 | 7 | −134.36670 | −0.094 | 0.0182 |
| VASP | r2scan+rvv10 | 600 | B6O9 | 8.861 | 28 | −134.36687 | −0.128 | 0.0183 |
